# A search for the voltage window for S38: Ag4B2OF8

Its self-consistent runs, the preliminary ones and those for corrections included. Energies and band edges depend on the cutoff and k-points, and different programs and functionals share no zero
| Program | Functional | Cutoff (eV) | Cell | Å³/atom | k-points | Energy (eV) | Pressure (GPa) | Largest force (eV/Å) |
| --- | --- | --- | --- | --- | --- | --- | --- | --- |
| VASP | r2scan+rvv10 (spin) | 500 | Ag2F1 | 14.834 | 24 | −42.90805 |  | 0.1391 |
| VASP | r2scan+rvv10 | 600 | Ag2F1 | 14.563 | 28 | −42.88066 | 0.032 | 0.0129 |
| VASP | r2scan+rvv10 (spin) | 500 | Ag2F1 | 14.563 | 69 | −42.87838 |  | 0.0071 |
| VASP | r2scan+rvv10 | 500 | Ag2F1 | 14.563 | 69 | −42.87837 |  | 0.0102 |
| VASP | r2scan+rvv10 (spin) | 500 | Ag2F1 | 14.563 | 69 | −42.87837 |  | 0.0152 |
| VASP | r2scan+rvv10 (spin) | 500 | Ag4F2 | 14.563 | 92 | −85.75259 |  | 0.0108 |
| VASP | r2scan+rvv10 | 600 | Ag2F1 | 14.563 | 303 | −42.91054 | −0.033 | 0.0083 |
| VASP | r2scan+rvv10 (spin) | 500 | Ag4O4 | 13.552 | 18 | −99.57934 |  | 0.1103 |
| VASP | r2scan+rvv10 | 600 | Ag4O4 | 13.213 | 18 | −99.66034 | 0.028 | 0.0141 |
| VASP | r2scan+rvv10 | 600 | Ag4O4 | 13.213 | 82 | −99.67556 | 0.003 | 0.0161 |
| VASP | r2scan+rvv10 | 600 | Ag4O4 | 13.213 | 56 | −99.67621 | −0.004 | 0.0181 |
| VASP | r2scan+rvv10 (spin) | 500 | Ag4B4F16 | 11.825 | 10 | −209.75626 |  | 0.1112 |
| VASP | r2scan+rvv10 | 600 | Ag4B4F16 | 11.425 | 6 | −209.84286 | −0.030 | 0.0117 |
| VASP | r2scan+rvv10 | 600 | Ag4B4F16 | 11.425 | 24 | −209.84324 | −0.037 | 0.0128 |
| VASP | r2scan+rvv10 (spin) | 500 | Ag6B12O24 | 9.866 | 8 | −419.52337 |  | 0.3338 |
| VASP | r2scan+rvv10 (spin) | 600 | Ag6B12O24 | 9.762 | 8 | −419.65868 | 0.038 | 0.0097 |
| VASP | r2scan+rvv10 (spin) | 600 | Ag6B12O24 | 9.762 | 21 | −419.65899 | 0.009 | 0.0100 |
| VASP | r2scan+rvv10 | 500 | Ag6B12O24 | 9.762 | 8 | −418.48163 |  | 0.2066 |
| VASP | r2scan+rvv10 (spin) | 500 | Ag6B12O24 | 9.762 | 8 | −419.57639 |  | 0.0138 |
| VASP | r2scan+rvv10 (spin) | 500 | Ag6B12O24 | 9.762 | 8 | −419.55641 |  | 0.0181 |
| VASP | r2scan+rvv10 (spin) | 500 | Ag6B12O24 | 9.762 | 10 | −419.63341 |  | 0.0546 |
| VASP | r2scan+rvv10 (spin) | 600 | Ag6B12O24 | 9.762 | 12 | −419.71757 | −0.011 | 0.0532 |
| VASP | r2scan+rvv10 (spin) | 500 | Ag5F4 | 14.809 | 14 | −114.54464 |  | 0.1505 |
| VASP | r2scan+rvv10 | 600 | Ag5F4 | 14.059 | 25 | −114.72611 | 0.001 | 0.0154 |
| VASP | r2scan+rvv10 (spin) | 500 | Ag5F4 | 14.059 | 58 | −114.65051 |  | 0.0233 |
| VASP | r2scan+rvv10 | 500 | Ag5F4 | 14.059 | 58 | −114.65052 |  | 0.0190 |
| VASP | r2scan+rvv10 (spin) | 500 | Ag5F4 | 14.059 | 58 | −114.65051 |  | 0.0199 |
| VASP | r2scan+rvv10 (spin) | 500 | Ag5F4 | 14.059 | 58 | −114.65052 |  | 0.0220 |
| VASP | r2scan+rvv10 (spin) | 500 | Ag5F4 | 14.059 | 58 | −114.65053 |  | 0.0207 |
| VASP | r2scan+rvv10 (spin) | 500 | Ag10F8 | 14.059 | 62 | −229.32188 |  | 0.0285 |
| VASP | r2scan+rvv10 | 500 | Ag5F4 | 14.059 | 69 | −114.66126 |  | 0.0291 |
| VASP | r2scan+rvv10 (spin) | 500 | Ag5F4 | 14.059 | 58 | −114.65051 |  | 0.0213 |
| VASP | r2scan+rvv10 | 600 | Ag5F4 | 14.059 | 111 | −114.73231 | −0.037 | 0.0230 |
| VASP | r2scan+rvv10 (spin) | 500 | Ag12B12O12F24 | 11.989 | 6 | −581.14119 |  | 0.1477 |
| VASP | r2scan+rvv10 | 600 | Ag12B12O12F24 | 11.343 | 5 | −581.64852 | −0.110 | 0.0361 |
| VASP | r2scan+rvv10 | 600 | Ag12B12O12F24 | 11.343 | 13 | −581.65149 | −0.009 | 0.0353 |
| VASP | r2scan+rvv10 (spin) | 500 | Li1F1 | 8.176 | 20 | −13.27824 |  | 0.0000 |
| VASP | r2scan+rvv10 | 600 | Li1F1 | 7.865 | 16 | −13.28396 | 0.098 | 0.0000 |
| VASP | r2scan+rvv10 | 600 | Li1F1 | 7.865 | 56 | −13.28395 | −0.220 | 0.0000 |
| VASP | r2scan+rvv10 (spin) | 500 | Li2B2F8 | 10.016 | 14 | −83.50774 |  | 0.0981 |
| VASP | r2scan+rvv10 | 600 | Li2B2F8 | 9.671 | 12 | −83.52962 | 0.140 | 0.0291 |
| VASP | r2scan+rvv10 | 600 | Li2B2F8 | 9.671 | 40 | −83.52555 | 0.050 | 0.0210 |
| VASP | r2scan+rvv10 (spin) | 500 | Ag4F3 | 14.844 | 19 | −90.63738 |  | 0.1154 |
| VASP | r2scan+rvv10 | 600 | Ag4F3 | 14.328 | 29 | −90.73773 | −0.023 | 0.0118 |
| VASP | r2scan+rvv10 (spin) | 500 | Ag4F3 | 14.328 | 69 | −90.68565 |  | 0.0167 |
| VASP | r2scan+rvv10 | 500 | Ag4F3 | 14.328 | 69 | −90.68565 |  | 0.0144 |
| VASP | r2scan+rvv10 (spin) | 500 | Ag4F3 | 14.328 | 69 | −90.68565 |  | 0.0153 |
| VASP | r2scan+rvv10 (spin) | 500 | Ag4F3 | 14.328 | 69 | −90.68565 |  | 0.0154 |
| VASP | r2scan+rvv10 (spin) | 500 | Ag4F3 | 14.328 | 69 | −90.68565 |  | 0.0148 |
| VASP | r2scan+rvv10 | 600 | Ag4F3 | 14.328 | 148 | −90.74473 | −0.061 | 0.0121 |
